# A comparison of methods: KRbTlP3O9

The nominal charges in KRbTlP3O9 are K +1, Rb +1, Tl +1, P +5 and O -2.

VASP's OUTCAR for polymorph F1, relaxed in r2SCAN+D3(BJ)
  FREE ENERGIE OF THE ION-ELECTRON SYSTEM (eV)
  ---------------------------------------------------
  free  energy   TOTEN  =      -777.79040141 eV
  energy  without entropy=     -777.79040141  energy(sigma->0) =     -777.79040141
 Edisp (eV)   -4.68984
  in kB      -1.66285    -1.48277    -1.53699    -0.10864    -0.01894     0.03816
  external pressure =       -1.56 kB  Pullay stress =        0.00 kB
 VOLUME and BASIS-vectors are now :
 -----------------------------------------------------------------------------
  energy-cutoff  :      600.00
  volume of cell :      935.53
      direct lattice vectors                 reciprocal lattice vectors
     7.605848266 -0.002230133 -0.009629786     0.131460126 -0.006653532 -0.012397720
     0.525124518 10.381760241 -0.003423115     0.000018913  0.096319393 -0.007368477
     1.163015657  0.905988407 11.845900924     0.000106872  0.000022425  0.084405179
  length of vectors
     7.605854689 10.395033101 11.937285668     0.132210959  0.096600830  0.084405250

VASP's OUTCAR for polymorph F1, relaxed in r2SCAN+D4
  FREE ENERGIE OF THE ION-ELECTRON SYSTEM (eV)
  ---------------------------------------------------
  free  energy   TOTEN  =      -776.92008286 eV
  energy  without entropy=     -776.92008286  energy(sigma->0) =     -776.92008286
  Edisp (eV):   -3.79152
  in kB      -1.88130    -1.73790    -1.51465     0.02058     0.05555    -0.03334
  external pressure =       -1.71 kB  Pullay stress =        0.00 kB
 VOLUME and BASIS-vectors are now :
 -----------------------------------------------------------------------------
  energy-cutoff  :      600.00
  volume of cell :      943.67
      direct lattice vectors                 reciprocal lattice vectors
     7.623876819  0.002487536 -0.012986964     0.131148075 -0.006722725 -0.012316662
     0.532822617 10.421705144 -0.014906712    -0.000043650  0.095945454 -0.007246551
     1.161136808  0.897346788 11.874016203     0.000143386  0.000113098  0.084194935
  length of vectors
     7.623888286 10.435327511 11.964352500     0.131896599  0.096218733  0.084195133

VASP's OUTCAR for polymorph F1, relaxed in r2SCAN+rVV10
  FREE ENERGIE OF THE ION-ELECTRON SYSTEM (eV)
  ---------------------------------------------------
  free  energy   TOTEN  =      -760.10583543 eV
  energy  without entropy=     -760.10583543  energy(sigma->0) =     -760.10583543
  in kB      -2.34636    -2.31465    -1.94681    -0.05716     0.15147     0.29332
  external pressure =       -2.20 kB  Pullay stress =        0.00 kB
 VOLUME and BASIS-vectors are now :
 -----------------------------------------------------------------------------
  energy-cutoff  :      600.00
  volume of cell :      929.11
      direct lattice vectors                 reciprocal lattice vectors
     7.582395344 -0.012269195  0.018998408     0.131904006 -0.006899468 -0.012262782
     0.543272725 10.359630762  0.014996862     0.000174436  0.096529927 -0.007279443
     1.146476706  0.890133898 11.831199432    -0.000212031 -0.000111279  0.084551203
  length of vectors
     7.582429072 10.373876792 11.919900469     0.132652348  0.096804171  0.084551542

VASP's OUTCAR for polymorph F2, relaxed in r2SCAN+D3(BJ)
  FREE ENERGIE OF THE ION-ELECTRON SYSTEM (eV)
  ---------------------------------------------------
  free  energy   TOTEN  =      -777.69825294 eV
  energy  without entropy=     -777.69825294  energy(sigma->0) =     -777.69825294
 Edisp (eV)   -4.69087
  in kB      -1.59462    -1.55335    -1.58947     0.10569    -0.04151    -0.05033
  external pressure =       -1.58 kB  Pullay stress =        0.00 kB
 VOLUME and BASIS-vectors are now :
 -----------------------------------------------------------------------------
  energy-cutoff  :      600.00
  volume of cell :      935.20
      direct lattice vectors                 reciprocal lattice vectors
     7.477373710 -0.001719772 -0.001193948     0.133742729  0.006179776  0.028256814
    -0.480793358 10.413293657 -0.001741374     0.000026581  0.096037028  0.028137314
    -2.375235390 -3.518602067 12.011779881     0.000013298  0.000014537  0.083258497
  length of vectors
     7.477374003 10.424387276 12.739904222     0.136834772  0.100074072  0.083258499

VASP's OUTCAR for polymorph F2, relaxed in r2SCAN+D4
  FREE ENERGIE OF THE ION-ELECTRON SYSTEM (eV)
  ---------------------------------------------------
  free  energy   TOTEN  =      -776.81106144 eV
  energy  without entropy=     -776.81106144  energy(sigma->0) =     -776.81106144
  Edisp (eV):   -3.78044
  in kB      -1.01598    -0.93297    -0.91981    -0.03750    -0.03179    -0.00832
  external pressure =       -0.96 kB  Pullay stress =        0.00 kB
 VOLUME and BASIS-vectors are now :
 -----------------------------------------------------------------------------
  energy-cutoff  :      600.00
  volume of cell :      942.20
      direct lattice vectors                 reciprocal lattice vectors
     7.496951865 -0.009221958  0.002637250     0.133385400  0.006301951  0.028133164
    -0.492494417 10.443365670 -0.004336978     0.000107922  0.095771331  0.028102305
    -2.371761954 -3.528928625 12.035530614    -0.000029189  0.000033130  0.083091283
  length of vectors
     7.496958001 10.454972792 12.764505050     0.136465579  0.099809313  0.083091295

VASP's OUTCAR for polymorph F2, relaxed in r2SCAN+rVV10
  FREE ENERGIE OF THE ION-ELECTRON SYSTEM (eV)
  ---------------------------------------------------
  free  energy   TOTEN  =      -760.02031689 eV
  energy  without entropy=     -760.02031689  energy(sigma->0) =     -760.02031689
  in kB      -2.56747    -2.58905    -2.16702     0.02403     0.12709     0.06545
  external pressure =       -2.44 kB  Pullay stress =        0.00 kB
 VOLUME and BASIS-vectors are now :
 -----------------------------------------------------------------------------
  energy-cutoff  :      600.00
  volume of cell :      928.89
      direct lattice vectors                 reciprocal lattice vectors
     7.457617539  0.015338233  0.004541234     0.134060586  0.006430324  0.028361120
    -0.498497123 10.385408642  0.001666757    -0.000215170  0.096274090  0.028182450
    -2.367934047 -3.515145099 11.990011054    -0.000050746 -0.000015819  0.083388099
  length of vectors
     7.457634695 10.397365763 12.717064197     0.137178507  0.100314491  0.083388116

VASP's OUTCAR for polymorph F3, relaxed in r2SCAN+D3(BJ)
  FREE ENERGIE OF THE ION-ELECTRON SYSTEM (eV)
  ---------------------------------------------------
  free  energy   TOTEN  =      -777.23405733 eV
  energy  without entropy=     -777.23405733  energy(sigma->0) =     -777.23405733
 Edisp (eV)   -4.31759
  in kB      -1.99796    -1.87295    -2.14074    -0.03254    -0.04458     0.12707
  external pressure =       -2.00 kB  Pullay stress =        0.00 kB
 VOLUME and BASIS-vectors are now :
 -----------------------------------------------------------------------------
  energy-cutoff  :      600.00
  volume of cell :     1011.75
      direct lattice vectors                 reciprocal lattice vectors
     8.552020533  0.005247021  0.004074367     0.116946534 -0.016798997 -0.010065809
     1.479388009 10.297143665  0.002742889    -0.000055563  0.097124544 -0.008452605
     1.132785830  1.000681615 11.490872883    -0.000041453 -0.000017227  0.087031177
  length of vectors
     8.552023113 10.402872876 11.589854488     0.118574949  0.097491675  0.087031189

VASP's OUTCAR for polymorph F3, relaxed in r2SCAN+D4
  FREE ENERGIE OF THE ION-ELECTRON SYSTEM (eV)
  ---------------------------------------------------
  free  energy   TOTEN  =      -776.49182621 eV
  energy  without entropy=     -776.49182621  energy(sigma->0) =     -776.49182621
  Edisp (eV):   -3.54570
  in kB      -2.08831    -1.97739    -1.97498     0.06600     0.02765    -0.09089
  external pressure =       -2.01 kB  Pullay stress =        0.00 kB
 VOLUME and BASIS-vectors are now :
 -----------------------------------------------------------------------------
  energy-cutoff  :      600.00
  volume of cell :     1021.49
      direct lattice vectors                 reciprocal lattice vectors
     8.560877946  0.025349911 -0.001312316     0.116859090 -0.016942230 -0.009963479
     1.505046155 10.374719795  0.010782769    -0.000286875  0.096438622 -0.008525009
     1.129050079  1.020553772 11.506955661     0.000013596 -0.000092301  0.086910811
  length of vectors
     8.560915579 10.483324426 11.607166435     0.118500452  0.096815112  0.086910861

VASP's OUTCAR for polymorph F3, relaxed in r2SCAN+rVV10
  FREE ENERGIE OF THE ION-ELECTRON SYSTEM (eV)
  ---------------------------------------------------
  free  energy   TOTEN  =      -759.42186960 eV
  energy  without entropy=     -759.42186960  energy(sigma->0) =     -759.42186960
  in kB      -1.39539    -1.37003    -1.34757    -0.07825    -0.06583    -0.03318
  external pressure =       -1.37 kB  Pullay stress =        0.00 kB
 VOLUME and BASIS-vectors are now :
 -----------------------------------------------------------------------------
  energy-cutoff  :      600.00
  volume of cell :     1005.22
      direct lattice vectors                 reciprocal lattice vectors
     8.540332312 -0.030673874 -0.004790743     0.117023889 -0.017244731 -0.010048597
     1.507885161 10.246905739 -0.024535066     0.000345392  0.097518860 -0.008665921
     1.135261493  1.015922017 11.477564312     0.000049584  0.000201264  0.087103780
  length of vectors
     8.540388741 10.357287138 11.578229517     0.118713712  0.097903757  0.087104027

VASP's OUTCAR for polymorph S1390, relaxed in r2SCAN+D3(BJ)
  FREE ENERGIE OF THE ION-ELECTRON SYSTEM (eV)
  ---------------------------------------------------
  free  energy   TOTEN  =      -388.64289901 eV
  energy  without entropy=     -388.64289901  energy(sigma->0) =     -388.64289901
 Edisp (eV)   -2.23423
  in kB      -2.69742    -2.95610    -2.86359     0.00948    -0.05272     0.00664
  external pressure =       -2.84 kB  Pullay stress =        0.00 kB
 VOLUME and BASIS-vectors are now :
 -----------------------------------------------------------------------------
  energy-cutoff  :      600.00
  volume of cell :      505.93
      direct lattice vectors                 reciprocal lattice vectors
     4.536602323  0.001503931  0.000451013     0.220429571 -0.000528104 -0.001129509
     0.016516445  7.010539124 -0.054520296    -0.000046681  0.142596262 -0.005944571
     0.083075133  0.662975574 15.902571590    -0.000006412  0.000488891  0.062862563
  length of vectors
     4.536602594  7.010770575 15.916602064     0.220433097  0.142720125  0.062864464

VASP's OUTCAR for polymorph S1390, relaxed in r2SCAN+D4
  FREE ENERGIE OF THE ION-ELECTRON SYSTEM (eV)
  ---------------------------------------------------
  free  energy   TOTEN  =      -388.33875238 eV
  energy  without entropy=     -388.33875238  energy(sigma->0) =     -388.33875238
  Edisp (eV):   -1.93573
  in kB      -1.98060    -1.92487    -2.26237    -0.05439     0.05787     0.01496
  external pressure =       -2.06 kB  Pullay stress =        0.00 kB
 VOLUME and BASIS-vectors are now :
 -----------------------------------------------------------------------------
  energy-cutoff  :      600.00
  volume of cell :      506.86
      direct lattice vectors                 reciprocal lattice vectors
     4.539474684  0.002380000  0.000278708     0.220290178 -0.000577531 -0.001121526
     0.017877766  6.999770979 -0.092986725    -0.000074549  0.142793546 -0.005153559
     0.082681261  0.575474857 15.943921283    -0.000004286  0.000832798  0.062689791
  length of vectors
     4.539475317  7.000411410 15.954517648     0.220293790  0.142886534  0.062695323

VASP's OUTCAR for polymorph S1390, relaxed in r2SCAN+rVV10
  FREE ENERGIE OF THE ION-ELECTRON SYSTEM (eV)
  ---------------------------------------------------
  free  energy   TOTEN  =      -379.67897875 eV
  energy  without entropy=     -379.67897875  energy(sigma->0) =     -379.67897875
  in kB      -1.27575    -1.30891    -1.31139     0.00042     0.08272     0.06443
  external pressure =       -1.30 kB  Pullay stress =        0.00 kB
 VOLUME and BASIS-vectors are now :
 -----------------------------------------------------------------------------
  energy-cutoff  :      600.00
  volume of cell :      496.75
      direct lattice vectors                 reciprocal lattice vectors
     4.529189987 -0.002343075 -0.000122220     0.220789716 -0.000551803 -0.001129242
     0.017789843  6.991151103  0.062058682     0.000073866  0.143089884 -0.005870537
     0.081875605  0.643823483 15.693738825     0.000001427 -0.000565833  0.063742884
  length of vectors
     4.529190595  6.991449171 15.707152848     0.220793293  0.143210278  0.063745396

VASP's OUTCAR for polymorph S1487, relaxed in r2SCAN+D3(BJ)
  FREE ENERGIE OF THE ION-ELECTRON SYSTEM (eV)
  ---------------------------------------------------
  free  energy   TOTEN  =      -388.55528664 eV
  energy  without entropy=     -388.55528664  energy(sigma->0) =     -388.55528664
 Edisp (eV)   -2.23571
  in kB      -1.59626    -1.71860    -1.61314     0.07036     0.14771     0.10997
  external pressure =       -1.64 kB  Pullay stress =        0.00 kB
 VOLUME and BASIS-vectors are now :
 -----------------------------------------------------------------------------
  energy-cutoff  :      600.00
  volume of cell :      490.85
      direct lattice vectors                 reciprocal lattice vectors
     7.389379834  0.006609417 -0.004553336     0.135371830 -0.057015816 -0.013829742
     2.874608035  6.826329621 -0.004902908    -0.000137842  0.146541765 -0.010983861
     1.302172292  0.730784312  9.733455859     0.000063258  0.000047143  0.102726430
  length of vectors
     7.389384193  7.406900262  9.847327624     0.147538461  0.146952894  0.102726461

VASP's OUTCAR for polymorph S1487, relaxed in r2SCAN+D4
  FREE ENERGIE OF THE ION-ELECTRON SYSTEM (eV)
  ---------------------------------------------------
  free  energy   TOTEN  =      -388.14422013 eV
  energy  without entropy=     -388.14422013  energy(sigma->0) =     -388.14422013
  Edisp (eV):   -1.81153
  in kB      -1.45690    -1.47105    -1.35399    -0.00614     0.03569     0.08467
  external pressure =       -1.43 kB  Pullay stress =        0.00 kB
 VOLUME and BASIS-vectors are now :
 -----------------------------------------------------------------------------
  energy-cutoff  :      600.00
  volume of cell :      496.73
      direct lattice vectors                 reciprocal lattice vectors
     7.415745831 -0.002907699 -0.038345340     0.134756937 -0.056696946 -0.013350934
     2.876049604  6.845790208 -0.042525986     0.000003429  0.146009076 -0.010408538
     1.261432892  0.696697668  9.773563411     0.000528717  0.000412860  0.102219158
  length of vectors
     7.415845539  7.425517717  9.879227821     0.146806755  0.146379602  0.102221359

VASP's OUTCAR for polymorph S1487, relaxed in r2SCAN+rVV10
  FREE ENERGIE OF THE ION-ELECTRON SYSTEM (eV)
  ---------------------------------------------------
  free  energy   TOTEN  =      -379.66474763 eV
  energy  without entropy=     -379.66474763  energy(sigma->0) =     -379.66474763
  in kB      -1.26878    -1.27026    -1.26868     0.08284     0.07061     0.08758
  external pressure =       -1.27 kB  Pullay stress =        0.00 kB
 VOLUME and BASIS-vectors are now :
 -----------------------------------------------------------------------------
  energy-cutoff  :      600.00
  volume of cell :      487.17
      direct lattice vectors                 reciprocal lattice vectors
     7.372604235 -0.012319735  0.032226981     0.135600732 -0.057174890 -0.013495122
     2.873293069  6.807309203  0.030639956     0.000292118  0.146825782 -0.010699645
     1.263310602  0.704898775  9.707457821    -0.000451092 -0.000273621  0.103092155
  length of vectors
     7.372684962  7.388924851  9.814661141     0.147779040  0.147215413  0.103093505

VASP's OUTCAR for polymorph S1490, relaxed in r2SCAN+D3(BJ)
  FREE ENERGIE OF THE ION-ELECTRON SYSTEM (eV)
  ---------------------------------------------------
  free  energy   TOTEN  =      -777.10165798 eV
  energy  without entropy=     -777.10165798  energy(sigma->0) =     -777.10165798
 Edisp (eV)   -4.35053
  in kB      -1.74075    -1.75675    -1.30748     0.00629     0.09614    -0.13139
  external pressure =       -1.60 kB  Pullay stress =        0.00 kB
 VOLUME and BASIS-vectors are now :
 -----------------------------------------------------------------------------
  energy-cutoff  :      600.00
  volume of cell :     1008.08
      direct lattice vectors                 reciprocal lattice vectors
     8.274746179 -0.006139305 -0.001414204     0.120862850  0.010024462  0.033846298
    -0.949266119 11.446152554 -0.000310703     0.000069943  0.087372215  0.029950854
    -2.678449604 -3.646803355 10.644658859     0.000016059  0.000003882  0.093949199
  length of vectors
     8.274748578 11.485447947 11.566418167     0.125912233  0.092363210  0.093949200

VASP's OUTCAR for polymorph S1490, relaxed in r2SCAN+D4
  FREE ENERGIE OF THE ION-ELECTRON SYSTEM (eV)
  ---------------------------------------------------
  free  energy   TOTEN  =      -776.45394734 eV
  energy  without entropy=     -776.45394734  energy(sigma->0) =     -776.45394734
  Edisp (eV):   -3.69780
  in kB      -1.38695    -1.48930    -1.45002    -0.01187    -0.00155    -0.00363
  external pressure =       -1.44 kB  Pullay stress =        0.00 kB
 VOLUME and BASIS-vectors are now :
 -----------------------------------------------------------------------------
  energy-cutoff  :      600.00
  volume of cell :     1016.88
      direct lattice vectors                 reciprocal lattice vectors
     8.289838916  0.005683990 -0.000601882     0.120625289  0.009854971  0.033605399
    -0.934603506 11.445305041 -0.001676417    -0.000057747  0.087371714  0.029756730
    -2.687515865 -3.651968648 10.717695117     0.000006765  0.000014220  0.093310185
  length of vectors
     8.289840887 11.483400803 11.637379652     0.125606145  0.092299960  0.093310186

VASP's OUTCAR for polymorph S1490, relaxed in r2SCAN+rVV10
  FREE ENERGIE OF THE ION-ELECTRON SYSTEM (eV)
  ---------------------------------------------------
  free  energy   TOTEN  =      -759.28429111 eV
  energy  without entropy=     -759.28429111  energy(sigma->0) =     -759.28429111
  in kB      -1.47437    -1.39542    -1.39129    -0.04136     0.04423    -0.11256
  external pressure =       -1.42 kB  Pullay stress =        0.00 kB
 VOLUME and BASIS-vectors are now :
 -----------------------------------------------------------------------------
  energy-cutoff  :      600.00
  volume of cell :      997.04
      direct lattice vectors                 reciprocal lattice vectors
     8.249019883  0.017820538 -0.034079726     0.121343361  0.010111135  0.033567771
    -0.962385240 11.425184794  0.037460747    -0.000063289  0.087420950  0.030393980
    -2.619428061 -3.679303180 10.577173566     0.000391193 -0.000277037  0.094543726
  length of vectors
     8.249109529 11.465706966 11.501098900     0.126306142  0.092553879  0.094544941

VASP's OUTCAR for polymorph S1493, relaxed in r2SCAN+D3(BJ)
  FREE ENERGIE OF THE ION-ELECTRON SYSTEM (eV)
  ---------------------------------------------------
  free  energy   TOTEN  =      -777.06575639 eV
  energy  without entropy=     -777.06575639  energy(sigma->0) =     -777.06575639
 Edisp (eV)   -4.33595
  in kB      -1.49742    -1.53507    -1.45710    -0.02794     0.00590     0.00039
  external pressure =       -1.50 kB  Pullay stress =        0.00 kB
 VOLUME and BASIS-vectors are now :
 -----------------------------------------------------------------------------
  energy-cutoff  :      600.00
  volume of cell :     1009.01
      direct lattice vectors                 reciprocal lattice vectors
     8.331346677 -0.007931669 -0.001937364     0.120045974  0.010137071  0.033148303
    -0.965045255 11.421235978  0.002169423     0.000091130  0.087557549  0.033424457
    -2.586657742 -4.045579053 10.604711033     0.000021912 -0.000016060  0.094296931
  length of vectors
     8.331350678 11.461934754 11.641194280     0.124950414  0.093720473  0.094296935

VASP's OUTCAR for polymorph S1493, relaxed in r2SCAN+D4
  FREE ENERGIE OF THE ION-ELECTRON SYSTEM (eV)
  ---------------------------------------------------
  free  energy   TOTEN  =      -776.46540757 eV
  energy  without entropy=     -776.46540757  energy(sigma->0) =     -776.46540757
  Edisp (eV):   -3.74369
  in kB      -1.27233    -1.49614    -1.24509    -0.02406     0.03101    -0.08961
  external pressure =       -1.34 kB  Pullay stress =        0.00 kB
 VOLUME and BASIS-vectors are now :
 -----------------------------------------------------------------------------
  energy-cutoff  :      600.00
  volume of cell :     1028.16
      direct lattice vectors                 reciprocal lattice vectors
     8.372222713 -0.023053107 -0.022533036     0.119559890  0.010169173  0.033177683
    -0.990474114 11.503099371  0.043522223     0.000327656  0.086836826  0.032900428
    -2.618183465 -4.033164331 10.671139141     0.000251125 -0.000332691  0.093646581
  length of vectors
     8.372284774 11.545745030 11.704465376     0.124493928  0.092861078  0.093647508

VASP's OUTCAR for polymorph S1493, relaxed in r2SCAN+rVV10
  FREE ENERGIE OF THE ION-ELECTRON SYSTEM (eV)
  ---------------------------------------------------
  free  energy   TOTEN  =      -759.25122226 eV
  energy  without entropy=     -759.25122226  energy(sigma->0) =     -759.25122226
  in kB      -1.32334    -1.31452    -1.19454    -0.00673     0.01509    -0.02238
  external pressure =       -1.28 kB  Pullay stress =        0.00 kB
 VOLUME and BASIS-vectors are now :
 -----------------------------------------------------------------------------
  energy-cutoff  :      600.00
  volume of cell :     1000.51
      direct lattice vectors                 reciprocal lattice vectors
     8.308468485  0.018074741  0.001463247     0.120330796  0.010328898  0.033266813
    -0.976340790 11.397609851 -0.007241002    -0.000196782  0.087742130  0.033515860
    -2.574026998 -4.041590020 10.565481279    -0.000016800  0.000058703  0.094666204
  length of vectors
     8.308488275 11.439353307 11.601269738     0.125271176  0.093925678  0.094666224

VASP's OUTCAR for polymorph S1494, relaxed in r2SCAN+D3(BJ)
  FREE ENERGIE OF THE ION-ELECTRON SYSTEM (eV)
  ---------------------------------------------------
  free  energy   TOTEN  =      -777.05804765 eV
  energy  without entropy=     -777.05804765  energy(sigma->0) =     -777.05804765
 Edisp (eV)   -4.33388
  in kB      -1.50646    -1.47597    -1.45930    -0.00491     0.01465    -0.04812
  external pressure =       -1.48 kB  Pullay stress =        0.00 kB
 VOLUME and BASIS-vectors are now :
 -----------------------------------------------------------------------------
  energy-cutoff  :      600.00
  volume of cell :     1007.75
      direct lattice vectors                 reciprocal lattice vectors
     8.353468767  0.003603859 -0.006026252     0.119713699  0.026177600  0.019744931
    -2.436427301 11.137964587  0.005497455    -0.000017209  0.089764525  0.029826165
    -0.999301456 -3.598613193 10.829773465     0.000066624 -0.000031000  0.092333882
  length of vectors
     8.353471718 11.401336034 11.455680408     0.124122918  0.094590012  0.092333911

VASP's OUTCAR for polymorph S1494, relaxed in r2SCAN+D4
  FREE ENERGIE OF THE ION-ELECTRON SYSTEM (eV)
  ---------------------------------------------------
  free  energy   TOTEN  =      -776.35198881 eV
  energy  without entropy=     -776.35198881  energy(sigma->0) =     -776.35198881
  Edisp (eV):   -3.60579
  in kB      -1.58839    -1.45588    -1.55397    -0.03204     0.10709    -0.11980
  external pressure =       -1.53 kB  Pullay stress =        0.00 kB
 VOLUME and BASIS-vectors are now :
 -----------------------------------------------------------------------------
  energy-cutoff  :      600.00
  volume of cell :     1014.30
      direct lattice vectors                 reciprocal lattice vectors
     8.374660272  0.005038343 -0.005351956     0.119404735  0.026085567  0.019715322
    -2.440709538 11.168972273  0.004225343    -0.000034809  0.089514872  0.029801190
    -1.001555981 -3.609992014 10.842288924     0.000058954 -0.000022008  0.092229565
  length of vectors
     8.374663498 11.432542261 11.471285274     0.123800813  0.094345240  0.092229587

VASP's OUTCAR for polymorph S1494, relaxed in r2SCAN+rVV10
  FREE ENERGIE OF THE ION-ELECTRON SYSTEM (eV)
  ---------------------------------------------------
  free  energy   TOTEN  =      -759.24821036 eV
  energy  without entropy=     -759.24821036  energy(sigma->0) =     -759.24821036
  in kB      -1.48887    -1.42215    -1.49149    -0.00568     0.02637    -0.03262
  external pressure =       -1.47 kB  Pullay stress =        0.00 kB
 VOLUME and BASIS-vectors are now :
 -----------------------------------------------------------------------------
  energy-cutoff  :      600.00
  volume of cell :     1001.46
      direct lattice vectors                 reciprocal lattice vectors
     8.337653756 -0.018676703  0.010341226     0.119971583  0.026054086  0.019831418
    -2.411721080 11.111571864 -0.008262373     0.000164695  0.090054215  0.029855980
    -1.009507419 -3.583839193 10.815457433    -0.000114585  0.000043884  0.092464106
  length of vectors
     8.337681087 11.370290063 11.438405836     0.124359485  0.094874487  0.092464187

VASP's OUTCAR for polymorph S1491, relaxed in r2SCAN+D3(BJ)
  FREE ENERGIE OF THE ION-ELECTRON SYSTEM (eV)
  ---------------------------------------------------
  free  energy   TOTEN  =      -777.21468452 eV
  energy  without entropy=     -777.21468452  energy(sigma->0) =     -777.21468452
 Edisp (eV)   -4.48717
  in kB      -1.62492    -1.63972    -1.64815     0.00776    -0.00633    -0.03861
  external pressure =       -1.64 kB  Pullay stress =        0.00 kB
 VOLUME and BASIS-vectors are now :
 -----------------------------------------------------------------------------
  energy-cutoff  :      600.00
  volume of cell :      978.83
      direct lattice vectors                 reciprocal lattice vectors
     8.143065780  0.000438172 -0.001236914     0.122807629  0.018039865  0.031131393
    -1.600726888 10.896758178  0.000174183    -0.000000411  0.091769876  0.029802624
    -2.270194730 -3.582528589 11.031487334     0.000013770  0.000000574  0.090652628
  length of vectors
     8.143065885 11.013703527 11.818714312     0.127969974  0.096487857  0.090652629

VASP's OUTCAR for polymorph S1491, relaxed in r2SCAN+D4
  FREE ENERGIE OF THE ION-ELECTRON SYSTEM (eV)
  ---------------------------------------------------
  free  energy   TOTEN  =      -776.38785996 eV
  energy  without entropy=     -776.38785996  energy(sigma->0) =     -776.38785996
  Edisp (eV):   -3.63411
  in kB      -1.00307    -1.13176    -0.76439    -0.07616     0.03497     0.02045
  external pressure =       -0.97 kB  Pullay stress =        0.00 kB
 VOLUME and BASIS-vectors are now :
 -----------------------------------------------------------------------------
  energy-cutoff  :      600.00
  volume of cell :      985.68
      direct lattice vectors                 reciprocal lattice vectors
     8.167577317  0.004660022 -0.001299981     0.122430057  0.017914261  0.031105165
    -1.599903769 10.930693626  0.001961586    -0.000047453  0.091473216  0.029764541
    -2.278963322 -3.593334442 11.039502284     0.000014425 -0.000014144  0.090582168
  length of vectors
     8.167578750 11.047160679 11.831159576     0.127583584  0.096193967  0.090582170

VASP's OUTCAR for polymorph S1491, relaxed in r2SCAN+rVV10
  FREE ENERGIE OF THE ION-ELECTRON SYSTEM (eV)
  ---------------------------------------------------
  free  energy   TOTEN  =      -759.44800185 eV
  energy  without entropy=     -759.44800185  energy(sigma->0) =     -759.44800185
  in kB      -1.62330    -1.68979    -1.78193    -0.00689     0.00181    -0.01288
  external pressure =       -1.70 kB  Pullay stress =        0.00 kB
 VOLUME and BASIS-vectors are now :
 -----------------------------------------------------------------------------
  energy-cutoff  :      600.00
  volume of cell :      971.57
      direct lattice vectors                 reciprocal lattice vectors
     8.125150247 -0.012064640 -0.003250738     0.123113708  0.017920031  0.031125217
    -1.581662013 10.863071784  0.001853457     0.000148663  0.092071542  0.029869635
    -2.264233594 -3.568329865 11.010454075     0.000036323 -0.000010208  0.090826937
  length of vectors
     8.125159854 10.977612980 11.793635179     0.128245436  0.096795589  0.090826945

VASP's OUTCAR for polymorph S1898, relaxed in r2SCAN+D3(BJ)
  FREE ENERGIE OF THE ION-ELECTRON SYSTEM (eV)
  ---------------------------------------------------
  free  energy   TOTEN  =      -193.97920880 eV
  energy  without entropy=     -193.97920880  energy(sigma->0) =     -193.97920880
 Edisp (eV)   -1.01135
  in kB      -1.37413    -1.51356    -1.34464     0.03986    -0.04166    -0.04590
  external pressure =       -1.41 kB  Pullay stress =        0.00 kB
 VOLUME and BASIS-vectors are now :
 -----------------------------------------------------------------------------
  energy-cutoff  :      600.00
  volume of cell :      268.52
      direct lattice vectors                 reciprocal lattice vectors
     6.990775580  0.002689488 -0.001480412     0.143030424  0.069508378  0.054400781
    -3.128433294  6.435136423  0.003037593    -0.000037468  0.155328962  0.105255628
    -0.304468587 -4.043078885  5.966387226     0.000035509 -0.000061834  0.167565526
  length of vectors
     6.990776254  7.155283704  7.213665124     0.168073084  0.187632180  0.167565541

VASP's OUTCAR for polymorph S1898, relaxed in r2SCAN+D4
  FREE ENERGIE OF THE ION-ELECTRON SYSTEM (eV)
  ---------------------------------------------------
  free  energy   TOTEN  =      -193.78996025 eV
  energy  without entropy=     -193.78996025  energy(sigma->0) =     -193.78996025
  Edisp (eV):   -0.81575
  in kB      -1.32744    -1.48174    -1.29525     0.07135    -0.02684    -0.05534
  external pressure =       -1.37 kB  Pullay stress =        0.00 kB
 VOLUME and BASIS-vectors are now :
 -----------------------------------------------------------------------------
  energy-cutoff  :      600.00
  volume of cell :      270.41
      direct lattice vectors                 reciprocal lattice vectors
     7.007714124  0.001199855 -0.002347120     0.142706194  0.069363463  0.054295010
    -3.137389767  6.451527121  0.004138279     0.000008644  0.154938904  0.105014726
    -0.305077879 -4.052235685  5.978700499     0.000056018 -0.000080013  0.167209054
  length of vectors
     7.007714620  7.173941306  7.229007277     0.167702999  0.187174135  0.167209083

VASP's OUTCAR for polymorph S1898, relaxed in r2SCAN+rVV10
  FREE ENERGIE OF THE ION-ELECTRON SYSTEM (eV)
  ---------------------------------------------------
  free  energy   TOTEN  =      -189.53295963 eV
  energy  without entropy=     -189.53295963  energy(sigma->0) =     -189.53295963
  in kB      -1.63993    -1.37702    -1.38120     0.17903     0.14445    -0.06762
  external pressure =       -1.47 kB  Pullay stress =        0.00 kB
 VOLUME and BASIS-vectors are now :
 -----------------------------------------------------------------------------
  energy-cutoff  :      600.00
  volume of cell :      266.36
      direct lattice vectors                 reciprocal lattice vectors
     6.974744415 -0.005536100  0.003483019     0.143402516  0.069719234  0.054571657
    -3.118632719  6.418633814 -0.005175864     0.000071071  0.155916000  0.105502456
    -0.307130269 -4.028883443  5.954261587    -0.000083823  0.000094750  0.168006726
  length of vectors
     6.974747482  7.136158411  7.195794734     0.168532249  0.188256666  0.168006773

VASP's OUTCAR for RbPO3 (P2_1/c), relaxed in r2SCAN+D3(BJ)
  FREE ENERGIE OF THE ION-ELECTRON SYSTEM (eV)
  ---------------------------------------------------
  free  energy   TOTEN  =      -223.29812930 eV
  energy  without entropy=     -223.29812930  energy(sigma->0) =     -223.29812930
 Edisp (eV)   -1.51708
  in kB      -1.67902    -1.80258    -1.82971     0.00000     0.00000    -0.04781
  external pressure =       -1.77 kB  Pullay stress =        0.00 kB
 VOLUME and BASIS-vectors are now :
 -----------------------------------------------------------------------------
  energy-cutoff  :      600.00
  volume of cell :      323.75
      direct lattice vectors                 reciprocal lattice vectors
    -0.000000000 -4.202426682  0.000000000     0.000000000 -0.237957751  0.000000000
    -6.426037486 -0.000000000  0.009183172    -0.155591368  0.000000000  0.017862900
    -1.376157667 -0.000000000-11.986757908    -0.000119200  0.000000000 -0.083411709
  length of vectors
     4.202426682  6.426044047 12.065495226     0.237957751  0.156613400  0.083411794

VASP's OUTCAR for RbPO3 (P2_1/c), relaxed in r2SCAN+D4
  FREE ENERGIE OF THE ION-ELECTRON SYSTEM (eV)
  ---------------------------------------------------
  free  energy   TOTEN  =      -222.87499085 eV
  energy  without entropy=     -222.87499085  energy(sigma->0) =     -222.87499085
  Edisp (eV):   -1.08464
  in kB      -1.39134    -1.66348    -1.63191     0.00000     0.00000    -0.08924
  external pressure =       -1.56 kB  Pullay stress =        0.00 kB
 VOLUME and BASIS-vectors are now :
 -----------------------------------------------------------------------------
  energy-cutoff  :      600.00
  volume of cell :      326.13
      direct lattice vectors                 reciprocal lattice vectors
    -0.000000000 -4.211283785  0.000000000     0.000000000 -0.237457282  0.000000000
    -6.445028029 -0.000000000  0.015187784    -0.155116704  0.000000000  0.017678531
    -1.369068075 -0.000000000-12.012611524    -0.000196117  0.000000000 -0.083223494
  length of vectors
     4.211283785  6.445045924 12.090375636     0.237457282  0.156120858  0.083223725

VASP's OUTCAR for RbPO3 (P2_1/c), relaxed in r2SCAN+rVV10
  FREE ENERGIE OF THE ION-ELECTRON SYSTEM (eV)
  ---------------------------------------------------
  free  energy   TOTEN  =      -217.81649512 eV
  energy  without entropy=     -217.81649512  energy(sigma->0) =     -217.81649512
  in kB      -1.74359    -1.51480    -1.72309     0.00000     0.00000     0.09902
  external pressure =       -1.66 kB  Pullay stress =        0.00 kB
 VOLUME and BASIS-vectors are now :
 -----------------------------------------------------------------------------
  energy-cutoff  :      600.00
  volume of cell :      321.46
      direct lattice vectors                 reciprocal lattice vectors
     0.000000000 -4.194109911  0.000000000     0.000000000 -0.238429612  0.000000000
    -6.408204007 -0.000000000 -0.017100547    -0.156097227  0.000000000  0.017711636
    -1.357513020 -0.000000000-11.964113428     0.000223113  0.000000000 -0.083608609
  length of vectors
     4.194109911  6.408226824 12.040882514     0.238429612  0.157098843  0.083608906

VASP's OUTCAR for TlPO3, relaxed in r2SCAN+D3(BJ)
  FREE ENERGIE OF THE ION-ELECTRON SYSTEM (eV)
  ---------------------------------------------------
  free  energy   TOTEN  =      -724.07102802 eV
  energy  without entropy=     -724.07102802  energy(sigma->0) =     -724.07102802
 Edisp (eV)   -3.45832
  in kB      -0.87960    -0.87960    -0.79795     0.00000     0.00000     0.00000
  external pressure =       -0.85 kB  Pullay stress =        0.00 kB
 VOLUME and BASIS-vectors are now :
 -----------------------------------------------------------------------------
  energy-cutoff  :      600.00
  volume of cell :      634.32
      direct lattice vectors                 reciprocal lattice vectors
     7.578795211  0.000000000  0.000000000     0.131947093  0.000000000  0.000000000
     0.000000000  7.578795211  0.000000000     0.000000000  0.131947093  0.000000000
     0.000000000  0.000000000 11.043474959     0.000000000  0.000000000  0.090551208
  length of vectors
     7.578795211  7.578795211 11.043474959     0.131947093  0.131947093  0.090551208

VASP's OUTCAR for TlPO3, relaxed in r2SCAN+D4
  FREE ENERGIE OF THE ION-ELECTRON SYSTEM (eV)
  ---------------------------------------------------
  free  energy   TOTEN  =      -724.39367099 eV
  energy  without entropy=     -724.39367099  energy(sigma->0) =     -724.39367099
  Edisp (eV):   -3.79283
  in kB      -0.77339    -0.77339    -0.91781     0.00000     0.00000     0.00000
  external pressure =       -0.82 kB  Pullay stress =        0.00 kB
 VOLUME and BASIS-vectors are now :
 -----------------------------------------------------------------------------
  energy-cutoff  :      600.00
  volume of cell :      631.20
      direct lattice vectors                 reciprocal lattice vectors
     7.568526083  0.000000000  0.000000000     0.132126122  0.000000000  0.000000000
     0.000000000  7.568526083  0.000000000     0.000000000  0.132126122  0.000000000
     0.000000000  0.000000000 11.019048965     0.000000000  0.000000000  0.090751934
  length of vectors
     7.568526083  7.568526083 11.019048965     0.132126122  0.132126122  0.090751934

VASP's OUTCAR for TlPO3, relaxed in r2SCAN+rVV10
  FREE ENERGIE OF THE ION-ELECTRON SYSTEM (eV)
  ---------------------------------------------------
  free  energy   TOTEN  =      -710.66892636 eV
  energy  without entropy=     -710.66892636  energy(sigma->0) =     -710.66892636
  in kB      -2.29876    -2.29876    -2.29740     0.00000     0.00000     0.00000
  external pressure =       -2.30 kB  Pullay stress =        0.00 kB
 VOLUME and BASIS-vectors are now :
 -----------------------------------------------------------------------------
  energy-cutoff  :      600.00
  volume of cell :      622.14
      direct lattice vectors                 reciprocal lattice vectors
     7.533724576  0.000000000  0.000000000     0.132736469  0.000000000  0.000000000
     0.000000000  7.533724576  0.000000000     0.000000000  0.132736469  0.000000000
     0.000000000  0.000000000 10.961407930     0.000000000  0.000000000  0.091229157
  length of vectors
     7.533724576  7.533724576 10.961407930     0.132736469  0.132736469  0.091229157

VASP's OUTCAR for KPO3, relaxed in r2SCAN+D3(BJ)
  FREE ENERGIE OF THE ION-ELECTRON SYSTEM (eV)
  ---------------------------------------------------
  free  energy   TOTEN  =      -385.06305267 eV
  energy  without entropy=     -385.06305267  energy(sigma->0) =     -385.06305267
 Edisp (eV)   -2.92896
  in kB      -1.30897    -1.03083    -1.25171     0.00000     0.00000     0.05568
  external pressure =       -1.20 kB  Pullay stress =        0.00 kB
 VOLUME and BASIS-vectors are now :
 -----------------------------------------------------------------------------
  energy-cutoff  :      600.00
  volume of cell :      629.13
      direct lattice vectors                 reciprocal lattice vectors
    -0.000000000 -4.537350662  0.000000000     0.000000000 -0.220392928  0.000000000
   -10.090723996  0.000000000  0.008286753    -0.099116372  0.000000000 -0.018819099
     2.609383768 -0.000000000-13.743094505    -0.000059765  0.000000000 -0.072775163
  length of vectors
     4.537350662 10.090727399 13.988621456     0.220392928  0.100887133  0.072775188

VASP's OUTCAR for KPO3, relaxed in r2SCAN+D4
  FREE ENERGIE OF THE ION-ELECTRON SYSTEM (eV)
  ---------------------------------------------------
  free  energy   TOTEN  =      -384.27490691 eV
  energy  without entropy=     -384.27490691  energy(sigma->0) =     -384.27490691
  Edisp (eV):   -2.12131
  in kB      -1.69417    -1.22952    -1.40430     0.00000     0.00000     0.06380
  external pressure =       -1.44 kB  Pullay stress =        0.00 kB
 VOLUME and BASIS-vectors are now :
 -----------------------------------------------------------------------------
  energy-cutoff  :      600.00
  volume of cell :      633.80
      direct lattice vectors                 reciprocal lattice vectors
     0.000000000 -4.543658314  0.000000000     0.000000000 -0.220086972  0.000000000
   -10.135739521  0.000000000  0.016102783    -0.098690755 -0.000000000 -0.018865532
     2.631592002 -0.000000000-13.766577032    -0.000115439 -0.000000000 -0.072661765
  length of vectors
     4.543658314 10.135752312 14.015845306     0.220086972  0.100477726  0.072661857

VASP's OUTCAR for KPO3, relaxed in r2SCAN+rVV10
  FREE ENERGIE OF THE ION-ELECTRON SYSTEM (eV)
  ---------------------------------------------------
  free  energy   TOTEN  =      -373.81232977 eV
  energy  without entropy=     -373.81232977  energy(sigma->0) =     -373.81232977
  in kB      -2.23725    -1.95680    -2.20712     0.00000     0.00000    -0.11388
  external pressure =       -2.13 kB  Pullay stress =        0.00 kB
 VOLUME and BASIS-vectors are now :
 -----------------------------------------------------------------------------
  energy-cutoff  :      600.00
  volume of cell :      627.99
      direct lattice vectors                 reciprocal lattice vectors
    -0.000000000 -4.529363063  0.000000000    -0.000000000 -0.220781595  0.000000000
   -10.102641086  0.000000000 -0.017793051    -0.098950668  0.000000000 -0.018935246
     2.625365945 -0.000000000-13.719478869     0.000128331 -0.000000000 -0.072864508
  length of vectors
     4.529363063 10.102656755 13.968416044     0.220781595  0.100746108  0.072864621

VASP's OUTCAR for RbPO3 (form 2), relaxed in r2SCAN+D3(BJ)
  FREE ENERGIE OF THE ION-ELECTRON SYSTEM (eV)
  ---------------------------------------------------
  free  energy   TOTEN  =      -446.25947335 eV
  energy  without entropy=     -446.25947335  energy(sigma->0) =     -446.25947335
 Edisp (eV)   -2.78927
  in kB      -0.93773    -1.28163    -1.19641     0.00000     0.00000    -0.00815
  external pressure =       -1.14 kB  Pullay stress =        0.00 kB
 VOLUME and BASIS-vectors are now :
 -----------------------------------------------------------------------------
  energy-cutoff  :      600.00
  volume of cell :      701.57
      direct lattice vectors                 reciprocal lattice vectors
     0.000000000 -4.592298897  0.000000000     0.000000000 -0.217755861  0.000000000
   -11.795035602  0.000000000 -0.017415447    -0.084832534  0.000000000  0.034610784
    -5.287541244  0.000000000-12.959992984     0.000113997  0.000000000 -0.077207045
  length of vectors
     4.592298897 11.795048459 13.997125081     0.217755861  0.091621315  0.077207129

VASP's OUTCAR for RbPO3 (form 2), relaxed in r2SCAN+D4
  FREE ENERGIE OF THE ION-ELECTRON SYSTEM (eV)
  ---------------------------------------------------
  free  energy   TOTEN  =      -445.49137985 eV
  energy  without entropy=     -445.49137985  energy(sigma->0) =     -445.49137985
  Edisp (eV):   -2.01005
  in kB       0.01141    -0.52021    -0.37009     0.00000     0.00000    -0.01951
  external pressure =       -0.29 kB  Pullay stress =        0.00 kB
 VOLUME and BASIS-vectors are now :
 -----------------------------------------------------------------------------
  energy-cutoff  :      600.00
  volume of cell :      704.86
      direct lattice vectors                 reciprocal lattice vectors
     0.000000000 -4.596401702  0.000000000     0.000000000 -0.217561489  0.000000000
   -11.804422699  0.000000000 -0.033060653    -0.084810971  0.000000000  0.034619749
    -5.308921602  0.000000000-13.005720823     0.000215590  0.000000000 -0.076977244
  length of vectors
     4.596401702 11.804468996 14.047541518     0.217561489  0.091604737  0.076977546

VASP's OUTCAR for RbPO3 (form 2), relaxed in r2SCAN+rVV10
  FREE ENERGIE OF THE ION-ELECTRON SYSTEM (eV)
  ---------------------------------------------------
  free  energy   TOTEN  =      -435.21627488 eV
  energy  without entropy=     -435.21627488  energy(sigma->0) =     -435.21627488
  in kB      -1.87159    -1.37767    -1.50736     0.00000     0.00000    -0.12065
  external pressure =       -1.59 kB  Pullay stress =        0.00 kB
 VOLUME and BASIS-vectors are now :
 -----------------------------------------------------------------------------
  energy-cutoff  :      600.00
  volume of cell :      697.05
      direct lattice vectors                 reciprocal lattice vectors
     0.000000000 -4.592440944 -0.000000000    -0.000000000 -0.217749126  0.000000000
   -11.754256984  0.000000000  0.007672494    -0.085052946 -0.000000000  0.034645782
    -5.258622687  0.000000000-12.909546978    -0.000050549  0.000000000 -0.077441461
  length of vectors
     4.592440944 11.754259488 13.939494817     0.217749126  0.091838629  0.077441478
